# More states and competing phases in DFT: KV12Ag2Au9O36

DFT here is VASP in r²SCAN+rVV10.

S448, as DFT relaxed it:
P1; a 8.249, b 8.317, c 13.647, α 107.7, β 92.6, γ 98.0
K 0.058 0.558 0.375
V 0.995 0.027 0.036
V 0.748 0.730 0.717
V 0.500 0.519 0.532
V 0.271 0.198 0.213
V 0.343 0.341 0.034
V 0.075 0.067 0.716
V 0.805 0.882 0.539
V 0.595 0.545 0.216
V 0.676 0.673 0.031
V 0.410 0.398 0.717
V 0.153 0.199 0.534
V 0.919 0.888 0.216
Ag 0.427 0.929 0.374
Ag 0.253 0.773 0.875
Au 0.806 0.299 0.135
Au 0.536 0.029 0.874
Au 0.286 0.785 0.618
Au 0.140 0.626 0.127
Au 0.889 0.372 0.876
Au 0.595 0.130 0.641
Au 0.450 0.910 0.112
Au 0.968 0.480 0.622
Au 0.709 0.201 0.374
O 0.859 0.141 0.004
O 0.745 0.460 0.265
O 0.181 0.203 0.079
O 0.680 0.854 0.822
O 0.391 0.203 0.928
O 0.886 0.899 0.680
O 0.364 0.629 0.493
O 0.205 0.940 0.741
O 0.675 0.704 0.575
O 0.229 0.324 0.318
O 0.867 0.772 0.435
O 0.431 0.345 0.170
O 0.219 0.468 0.004
O 0.057 0.777 0.253
O 0.535 0.507 0.070
O 0.029 0.194 0.826
O 0.753 0.551 0.931
O 0.229 0.214 0.674
O 0.647 0.977 0.507
O 0.539 0.296 0.768
O 0.983 0.069 0.582
O 0.510 0.674 0.305
O 0.215 0.057 0.440
O 0.742 0.706 0.175
O 0.527 0.761 0.986
O 0.392 0.064 0.243
O 0.843 0.868 0.076
O 0.336 0.535 0.808
O 0.056 0.904 0.933
O 0.573 0.544 0.675
O 0.033 0.323 0.493
O 0.896 0.631 0.751
O 0.345 0.370 0.573
O 0.849 0.022 0.316
O 0.571 0.384 0.434
O 0.074 0.036 0.175
K has 6 O at 2.51–2.88 Å; V has 5 O at 1.59–1.96 Å, not counting any longer bonds; Ag has 2 or 4 O at 2.13–2.41 Å; Au has 2 O at 1.98–2.01 Å; V–Au contacts of 2.84–2.86 Å.

The relaxation of S448 on the coarser k-mesh, printed by the script:
step   energy/eV  volume/Å³  force/(eV/Å)  pressure/GPa  cycles
   1  -995.71111    890.025        0.4047        -0.717      13
   2  -995.71472    874.818        0.4001        -0.011      14
   3  -995.74067    875.243        0.2421         0.115      14
   4  -995.74966    883.976        0.2515        -0.125      15
   5  -995.76134    882.625        0.1323        -0.137      14
   6   -995.7604    876.131        0.1371         0.176      13
   7  -995.77298    880.063        0.1022        -0.033      13
   8  -995.77343    879.218         0.065         0.014      14
   9  -995.77799    879.176        0.0599         0.018      14
  10  -995.77673    879.516        0.0443        -0.031      14
  11  -995.77971    879.523        0.0144         0.002      14

VASP's OSZICAR for S448, on the final 3×3×2 k-mesh:
       N       E                     dE             d eps       ncg     rms          rms(c)
DAV:   1    -0.997296526575E+03   -0.99730E+03   -0.14712E+01 12900   0.296E+01    0.135E+01
DAV:   2    -0.998449222534E+03   -0.11527E+01   -0.80011E+00 13140   0.409E+01    0.182E+01
DAV:   3    -0.995730395623E+03    0.27188E+01   -0.24832E+00 12510   0.266E+01    0.723E+00
DAV:   4    -0.995872565217E+03   -0.14217E+00   -0.69096E-01 13665   0.706E+00    0.264E+00
DAV:   5    -0.995812335594E+03    0.60230E-01   -0.27752E-01 13200   0.685E+00    0.148E+00
DAV:   6    -0.995785466489E+03    0.26869E-01   -0.59547E-02 13530   0.325E+00    0.632E-01
DAV:   7    -0.995785656155E+03   -0.18967E-03   -0.27606E-02 14025   0.103E+00    0.283E-01
DAV:   8    -0.995785966450E+03   -0.31029E-03   -0.51862E-03 13080   0.691E-01    0.216E-01
DAV:   9    -0.995785862079E+03    0.10437E-03   -0.11234E-03 12765   0.348E-01    0.128E-01
DAV:  10    -0.995785791424E+03    0.70655E-04   -0.48279E-04 12285   0.163E-01    0.483E-02
DAV:  11    -0.995785802974E+03   -0.11550E-04   -0.19195E-04  8790   0.955E-02    0.200E-02
DAV:  12    -0.995785807348E+03   -0.43742E-05   -0.49457E-05  6540   0.701E-02
   1 F= -.99578581E+03 E0= -.99578581E+03  d E =-.375395E-14

S449, as DFT relaxed it:
P1; a 8.319, b 8.343, c 13.560, α 84.6, β 74.2, γ 81.7
K 0.625 0.999 0.876
V 0.978 0.001 0.036
V 0.013 0.260 0.711
V 0.988 0.511 0.533
V 0.004 0.756 0.218
V 0.310 0.663 0.040
V 0.336 0.920 0.711
V 0.319 0.171 0.531
V 0.334 0.413 0.218
V 0.652 0.344 0.039
V 0.679 0.597 0.714
V 0.649 0.838 0.532
V 0.676 0.093 0.218
Ag 0.552 0.557 0.377
Ag 0.934 0.691 0.875
Au 0.166 0.200 0.119
Au 0.185 0.439 0.875
Au 0.160 0.714 0.624
Au 0.162 0.970 0.373
Au 0.488 0.875 0.137
Au 0.504 0.378 0.627
Au 0.818 0.560 0.130
Au 0.830 0.059 0.612
Au 0.832 0.300 0.376
O 0.135 0.119 0.993
O 0.189 0.280 0.247
O 0.111 0.810 0.075
O 0.053 0.309 0.817
O 0.294 0.590 0.933
O 0.197 0.100 0.667
O 0.137 0.636 0.495
O 0.183 0.792 0.753
O 0.124 0.325 0.571
O 0.042 0.824 0.319
O 0.290 0.112 0.425
O 0.192 0.596 0.178
O 0.448 0.801 0.011
O 0.538 0.955 0.256
O 0.454 0.493 0.083
O 0.366 0.992 0.808
O 0.619 0.281 0.939
O 0.528 0.764 0.671
O 0.460 0.308 0.502
O 0.546 0.453 0.752
O 0.457 0.993 0.572
O 0.362 0.471 0.322
O 0.617 0.763 0.434
O 0.530 0.262 0.176
O 0.791 0.486 0.001
O 0.851 0.633 0.258
O 0.796 0.167 0.080
O 0.710 0.675 0.812
O 0.924 0.933 0.942
O 0.883 0.451 0.676
O 0.793 0.971 0.491
O 0.862 0.136 0.740
O 0.796 0.663 0.574
O 0.705 0.162 0.321
O 0.954 0.444 0.430
O 0.871 0.941 0.179
K has 6 O at 2.57–2.84 Å; V has 5 O at 1.59–1.97 Å, not counting any longer bonds; Ag has 2 or 4 O at 2.15–2.48 Å; Au has 2 O at 1.98–1.99 Å; Ag–Au contacts of 2.74 Å.

The relaxation of S449 on the coarser k-mesh, printed by the script:
step   energy/eV  volume/Å³  force/(eV/Å)  pressure/GPa  cycles
   1  -995.72007    904.171        0.4007        -0.695      19
   2  -995.70094    886.595        0.4137         0.061      14
   3  -995.75261    893.845        0.1415        -0.008      14
   4  -995.73921    893.965        0.2207          0.15      14
   5  -995.76214     896.26        0.0966        -0.045      14
   6  -995.76368     895.39        0.0649         0.005      13
   7   -995.7704    895.989        0.0516        -0.095      13
   8  -995.76946    894.918        0.0679        -0.058      15
   9  -995.77363    894.642        0.0245        -0.051      14

VASP's OSZICAR for S449, on the final 3×3×2 k-mesh:
       N       E                     dE             d eps       ncg     rms          rms(c)
DAV:   1    -0.997381040979E+03   -0.99738E+03   -0.17548E+01 13000   0.295E+01    0.995E+00
DAV:   2    -0.998047443738E+03   -0.66640E+00   -0.75256E+00 13180   0.415E+01    0.187E+01
DAV:   3    -0.995770875498E+03    0.22766E+01   -0.19196E+00 12970   0.226E+01    0.936E+00
DAV:   4    -0.995807694139E+03   -0.36819E-01   -0.38229E-01 14150   0.401E+00    0.999E+00
DAV:   5    -0.995976865605E+03   -0.16917E+00   -0.11217E+00 13700   0.813E+00    0.662E+00
DAV:   6    -0.995925723355E+03    0.51142E-01   -0.30131E-01 13180   0.418E+00    0.416E+00
DAV:   7    -0.995886307160E+03    0.39416E-01   -0.37095E-02 13950   0.185E+00    0.356E+00
DAV:   8    -0.995812352069E+03    0.73955E-01   -0.73323E-02 13000   0.230E+00    0.224E+00
DAV:   9    -0.995794460956E+03    0.17891E-01   -0.32932E-02 13710   0.988E-01    0.152E+00
DAV:  10    -0.995789976218E+03    0.44847E-02   -0.69058E-03 13640   0.457E-01    0.132E+00
DAV:  11    -0.995784292833E+03    0.56834E-02   -0.64281E-03 13350   0.427E-01    0.101E+00
DAV:  12    -0.995778558846E+03    0.57340E-02   -0.99755E-03 13410   0.622E-01    0.465E-01
DAV:  13    -0.995777672512E+03    0.88633E-03   -0.42606E-03 14000   0.333E-01    0.273E-01
DAV:  14    -0.995777589816E+03    0.82696E-04   -0.80955E-04 11690   0.151E-01    0.255E-01
DAV:  15    -0.995777518356E+03    0.71460E-04   -0.25182E-04 10380   0.755E-02    0.205E-01
DAV:  16    -0.995777358658E+03    0.15970E-03   -0.25257E-04 10790   0.915E-02    0.107E-01
DAV:  17    -0.995777271595E+03    0.87063E-04   -0.42421E-04 11380   0.106E-01    0.276E-02
DAV:  18    -0.995777273028E+03   -0.14331E-05   -0.59292E-05  6930   0.624E-02
   1 F= -.99577727E+03 E0= -.99577727E+03  d E =-.129039E-22

S164, as DFT relaxed it:
P1; a 8.280, b 8.283, c 13.499, α 95.3, β 105.0, γ 98.4
K 0.814 0.312 0.624
V 0.960 0.029 0.965
V 0.306 0.229 0.286
V 0.469 0.516 0.463
V 0.767 0.764 0.784
V 0.627 0.693 0.968
V 0.959 0.904 0.283
V 0.159 0.163 0.468
V 0.446 0.420 0.785
V 0.299 0.350 0.965
V 0.630 0.569 0.285
V 0.813 0.839 0.466
V 0.126 0.073 0.786
Ag 0.560 0.066 0.121
Ag 0.185 0.683 0.623
Au 0.720 0.248 0.874
Au 0.824 0.324 0.128
Au 0.196 0.689 0.362
Au 0.463 0.962 0.625
Au 0.360 0.868 0.889
Au 0.909 0.371 0.379
Au 0.030 0.561 0.874
Au 0.115 0.619 0.117
Au 0.570 0.042 0.377
O 0.860 0.188 0.007
O 0.575 0.300 0.743
O 0.767 0.860 0.923
O 0.184 0.291 0.191
O 0.758 0.631 0.059
O 0.153 0.072 0.328
O 0.333 0.638 0.495
O 0.059 0.756 0.231
O 0.306 0.318 0.425
O 0.641 0.827 0.684
O 0.288 0.099 0.566
O 0.617 0.612 0.826
O 0.513 0.821 0.020
O 0.224 0.914 0.754
O 0.445 0.507 0.924
O 0.830 0.976 0.195
O 0.420 0.285 0.060
O 0.812 0.749 0.328
O 0.048 0.304 0.507
O 0.763 0.435 0.249
O 0.975 0.988 0.425
O 0.311 0.476 0.690
O 0.934 0.767 0.560
O 0.314 0.249 0.831
O 0.179 0.494 0.002
O 0.880 0.623 0.747
O 0.111 0.180 0.919
O 0.506 0.620 0.188
O 0.083 0.965 0.057
O 0.493 0.410 0.331
O 0.717 0.992 0.509
O 0.421 0.090 0.245
O 0.614 0.675 0.418
O 0.019 0.122 0.682
O 0.589 0.483 0.568
O 0.954 0.936 0.827
K has 6 O at 2.51–2.85 Å; V has 5 O at 1.58–1.98 Å, not counting any longer bonds; Ag has 4 O at 2.26–2.45 Å; Au has 2 O at 1.97–2.02 Å; V–Au contacts of 2.85 Å; Ag–Au contacts of 2.80 Å.

The relaxation of S164 on the coarser k-mesh, printed by the script:
step   energy/eV  volume/Å³  force/(eV/Å)  pressure/GPa  cycles
   1   -995.2833    892.436         0.474        -0.737      13
   2  -995.31778    875.511        0.4541         0.078      14
   3  -995.34925    873.767        0.2703         0.139      14
   4  -995.35262     878.64        0.1853        -0.107      15
   5  -995.36911    880.368        0.1514        -0.155      15
   6  -995.36522    877.315        0.1093         0.003      13
   7  -995.37581    877.043        0.0652        -0.003      14
   8   -995.3746    877.034        0.0828         -0.02      15
   9  -995.37815    877.721        0.0409        -0.071      15
  10  -995.37728    876.975         0.048        -0.064      14
  11  -995.37947    876.664        0.0223         0.026      15

VASP's OSZICAR for S164, on the final 3×3×2 k-mesh:
       N       E                     dE             d eps       ncg     rms          rms(c)
DAV:   1    -0.998386037708E+03   -0.99839E+03   -0.19704E+01 13395   0.355E+01    0.126E+01
DAV:   2    -0.999651198148E+03   -0.12652E+01   -0.14598E+01 13080   0.529E+01    0.229E+01
DAV:   3    -0.995322916494E+03    0.43283E+01   -0.48771E+00 12645   0.340E+01    0.877E+00
DAV:   4    -0.995443232397E+03   -0.12032E+00   -0.93454E-01 13875   0.572E+00    0.965E+00
DAV:   5    -0.995560376909E+03   -0.11714E+00   -0.67120E-01 13875   0.660E+00    0.745E+00
DAV:   6    -0.995556802391E+03    0.35745E-02   -0.42718E-01 13410   0.488E+00    0.432E+00
DAV:   7    -0.995502916040E+03    0.53886E-01   -0.70950E-02 13860   0.261E+00    0.360E+00
DAV:   8    -0.995421739554E+03    0.81176E-01   -0.85840E-02 13050   0.262E+00    0.224E+00
DAV:   9    -0.995401872652E+03    0.19867E-01   -0.33844E-02 13650   0.107E+00    0.153E+00
DAV:  10    -0.995393426511E+03    0.84461E-02   -0.11202E-02 13650   0.632E-01    0.115E+00
DAV:  11    -0.995386137951E+03    0.72886E-02   -0.12497E-02 13260   0.679E-01    0.653E-01
DAV:  12    -0.995384139486E+03    0.19985E-02   -0.58036E-03 13920   0.451E-01    0.374E-01
DAV:  13    -0.995383881656E+03    0.25783E-03   -0.15149E-03 13500   0.237E-01    0.280E-01
DAV:  14    -0.995383537547E+03    0.34411E-03   -0.90639E-04 12990   0.168E-01    0.158E-01
DAV:  15    -0.995383395514E+03    0.14203E-03   -0.69541E-04 12855   0.159E-01    0.457E-02
DAV:  16    -0.995383411913E+03   -0.16400E-04   -0.13388E-04  9075   0.892E-02
   1 F= -.99538341E+03 E0= -.99538341E+03  d E =-.519437E-27

S73, as DFT relaxed it:
P1; a 7.582, b 9.789, c 13.031, α 101.9, β 98.1, γ 105.3
K 0.253 0.636 0.804
V 0.548 0.868 0.525
V 0.646 0.831 0.030
V 0.124 0.793 0.463
V 0.028 0.855 0.970
V 0.220 0.522 0.517
V 0.305 0.489 0.033
V 0.790 0.473 0.473
V 0.686 0.521 0.968
V 0.879 0.210 0.538
V 0.983 0.164 0.037
V 0.451 0.132 0.469
V 0.369 0.187 0.975
Ag 0.173 0.068 0.702
Ag 0.056 0.166 0.300
Au 0.534 0.008 0.758
Au 0.492 0.532 0.258
Au 0.142 0.685 0.241
Au 0.801 0.347 0.244
Au 0.853 0.838 0.747
Au 0.852 0.311 0.760
Au 0.802 0.849 0.255
Au 0.469 0.015 0.245
Au 0.545 0.475 0.728
O 0.647 0.787 0.443
O 0.510 0.866 0.941
O 0.047 0.885 0.553
O 0.175 0.810 0.047
O 0.656 0.891 0.660
O 0.298 0.582 0.163
O 0.002 0.789 0.334
O 0.393 0.109 0.848
O 0.346 0.928 0.456
O 0.794 0.715 0.964
O 0.328 0.723 0.524
O 0.879 0.967 0.044
O 0.261 0.422 0.415
O 0.143 0.502 0.947
O 0.715 0.572 0.557
O 0.824 0.497 0.061
O 0.360 0.522 0.630
O 0.944 0.241 0.160
O 0.673 0.458 0.341
O 0.040 0.786 0.839
O 0.014 0.599 0.459
O 0.456 0.382 0.960
O 0.994 0.410 0.544
O 0.522 0.633 0.023
O 0.969 0.125 0.451
O 0.846 0.187 0.942
O 0.352 0.201 0.557
O 0.523 0.170 0.063
O 0.986 0.208 0.664
O 0.612 0.904 0.160
O 0.339 0.124 0.340
O 0.719 0.435 0.842
O 0.676 0.281 0.477
O 0.144 0.051 0.976
O 0.654 0.066 0.531
O 0.217 0.302 0.050
K has 4 O at 2.48–2.67 Å; V has 5 O at 1.58–2.03 Å, not counting any longer bonds; Ag has 3 or 4 O at 2.24–2.58 Å; Au has 2 O at 1.97–2.02 Å.

The relaxation of S73 on the coarser k-mesh, printed by the script:
step   energy/eV  volume/Å³  force/(eV/Å)  pressure/GPa  cycles
   1  -994.97678    914.464        0.4468        -0.796      16
   2  -995.03054    896.289        0.4721         -0.19      14
   3   -995.0849    891.754        0.2241         0.145      16
   4    -995.089    895.097        0.1544        -0.013      13
   5  -995.09947    896.174        0.0828        -0.173      13
   6  -995.09883    893.779        0.1128        -0.055      14
   7  -995.10539    893.213        0.0353         -0.02      14

VASP's OSZICAR for S73, on the final 3×3×2 k-mesh:
       N       E                     dE             d eps       ncg     rms          rms(c)
DAV:   1    -0.997379936742E+03   -0.99738E+03   -0.18939E+01 13200   0.326E+01    0.107E+01
DAV:   2    -0.997975395034E+03   -0.59546E+00   -0.95420E+00 13300   0.463E+01    0.198E+01
DAV:   3    -0.995090952847E+03    0.28844E+01   -0.24137E+00 12880   0.266E+01    0.908E+00
DAV:   4    -0.995145866136E+03   -0.54913E-01   -0.58722E-01 14060   0.463E+00    0.963E+00
DAV:   5    -0.995251357115E+03   -0.10549E+00   -0.65591E-01 13820   0.610E+00    0.761E+00
DAV:   6    -0.995298472921E+03   -0.47116E-01   -0.34316E-01 13440   0.397E+00    0.456E+00
DAV:   7    -0.995258569276E+03    0.39904E-01   -0.52825E-02 14080   0.236E+00    0.388E+00
DAV:   8    -0.995183076525E+03    0.75493E-01   -0.46779E-02 13360   0.208E+00    0.265E+00
DAV:   9    -0.995149599583E+03    0.33477E-01   -0.36903E-02 13400   0.113E+00    0.185E+00
DAV:  10    -0.995136436868E+03    0.13163E-01   -0.15132E-02 14200   0.679E-01    0.139E+00
DAV:  11    -0.995127085886E+03    0.93510E-02   -0.10088E-02 13400   0.609E-01    0.910E-01
DAV:  12    -0.995122557077E+03    0.45288E-02   -0.81240E-03 13740   0.494E-01    0.542E-01
DAV:  13    -0.995120839522E+03    0.17176E-02   -0.40319E-03 13700   0.348E-01    0.275E-01
DAV:  14    -0.995120417861E+03    0.42166E-03   -0.20763E-03 13200   0.222E-01    0.124E-01
DAV:  15    -0.995120400531E+03    0.17330E-04   -0.53487E-04 10810   0.142E-01    0.928E-02
DAV:  16    -0.995120386040E+03    0.14491E-04   -0.14182E-04  9680   0.680E-02
   1 F= -.99512039E+03 E0= -.99512039E+03  d E =-.164929E-64

S9, as DFT relaxed it:
P1; a 7.483, b 9.647, c 13.002, α 101.1, β 96.9, γ 103.2
K 0.355 0.872 0.244
V 0.556 0.865 0.527
V 0.652 0.820 0.032
V 0.133 0.804 0.471
V 0.033 0.840 0.963
V 0.223 0.532 0.530
V 0.317 0.488 0.033
V 0.798 0.472 0.473
V 0.700 0.510 0.966
V 0.890 0.199 0.530
V 0.984 0.151 0.028
V 0.462 0.143 0.474
V 0.374 0.178 0.974
Ag 0.990 0.594 0.210
Ag 0.346 0.711 0.798
Au 0.552 0.990 0.756
Au 0.472 0.510 0.255
Au 0.210 0.148 0.746
Au 0.801 0.330 0.246
Au 0.152 0.182 0.260
Au 0.880 0.817 0.741
Au 0.866 0.309 0.754
Au 0.846 0.855 0.254
Au 0.526 0.475 0.740
O 0.636 0.777 0.435
O 0.492 0.853 0.953
O 0.039 0.892 0.555
O 0.166 0.802 0.053
O 0.675 0.871 0.656
O 0.281 0.565 0.160
O 0.041 0.797 0.340
O 0.409 0.103 0.844
O 0.359 0.938 0.464
O 0.803 0.702 0.958
O 0.332 0.734 0.538
O 0.872 0.954 0.023
O 0.310 0.446 0.440
O 0.182 0.521 0.943
O 0.710 0.562 0.558
O 0.853 0.476 0.049
O 0.332 0.536 0.655
O 0.948 0.219 0.160
O 0.677 0.455 0.341
O 0.072 0.767 0.838
O 0.020 0.605 0.463
O 0.479 0.374 0.968
O 0.997 0.400 0.538
O 0.548 0.624 0.039
O 0.977 0.117 0.440
O 0.843 0.187 0.943
O 0.373 0.224 0.565
O 0.516 0.150 0.063
O 0.004 0.199 0.659
O 0.648 0.902 0.161
O 0.356 0.140 0.350
O 0.722 0.427 0.836
O 0.689 0.276 0.471
O 0.149 0.039 0.966
O 0.668 0.062 0.532
O 0.210 0.291 0.037
K has 6 O at 2.54–2.85 Å; V has 5 O at 1.58–2.01 Å, not counting any longer bonds; Ag has 3 O at 2.18–2.40 Å; Au has 2 O at 1.97–2.02 Å; Ag–Au contacts of 2.77 Å.

The relaxation of S9 on the coarser k-mesh, printed by the script:
step   energy/eV  volume/Å³  force/(eV/Å)  pressure/GPa  cycles
   1  -995.09693    902.219        0.4448        -0.757      17
   2  -995.14438    884.279        0.4864        -0.158      15
   3  -995.20406    882.302        0.3487         -0.01      15
   4  -995.21777    883.467        0.1408        -0.019      15
   5  -995.22096    885.175        0.1183        -0.093      13
   6   -995.2251    885.055        0.0729        -0.104      14
   7  -995.22591    883.588         0.091        -0.083      15
   8  -995.22719    883.338        0.0183         0.023      15

VASP's OSZICAR for S9, on the final 3×3×2 k-mesh:
       N       E                     dE             d eps       ncg     rms          rms(c)
DAV:   1    -0.996498600065E+03   -0.99650E+03   -0.16225E+01 13090   0.276E+01    0.133E+01
DAV:   2    -0.997201150470E+03   -0.70255E+00   -0.61516E+00 13440   0.370E+01    0.168E+01
DAV:   3    -0.995208759322E+03    0.19924E+01   -0.18380E+00 12860   0.232E+01    0.798E+00
DAV:   4    -0.995317480370E+03   -0.10872E+00   -0.59784E-01 14060   0.690E+00    0.246E+00
DAV:   5    -0.995291428257E+03    0.26052E-01   -0.31085E-01 13300   0.768E+00    0.187E+00
DAV:   6    -0.995243446701E+03    0.47982E-01   -0.71864E-02 13600   0.405E+00    0.493E-01
DAV:   7    -0.995245250942E+03   -0.18042E-02   -0.27396E-02 13910   0.106E+00    0.255E-01
DAV:   8    -0.995245508774E+03   -0.25783E-03   -0.47038E-03 13560   0.587E-01    0.204E-01
DAV:   9    -0.995245533390E+03   -0.24615E-04   -0.10829E-03 12560   0.316E-01    0.128E-01
DAV:  10    -0.995245486111E+03    0.47279E-04   -0.40038E-04 11790   0.197E-01    0.558E-02
DAV:  11    -0.995245495185E+03   -0.90740E-05   -0.11404E-04  8440   0.972E-02
   1 F= -.99524550E+03 E0= -.99524550E+03  d E =-.556637E-79

S10, as DFT relaxed it:
P1; a 7.454, b 9.734, c 13.263, α 103.5, β 98.8, γ 104.1
K 0.892 0.459 0.236
V 0.547 0.865 0.529
V 0.627 0.820 0.021
V 0.114 0.787 0.459
V 0.005 0.840 0.951
V 0.209 0.526 0.525
V 0.309 0.487 0.036
V 0.771 0.471 0.478
V 0.689 0.515 0.968
V 0.872 0.202 0.531
V 0.966 0.154 0.024
V 0.441 0.125 0.470
V 0.356 0.175 0.972
Ag 0.155 0.774 0.197
Ag 0.954 0.841 0.692
Au 0.534 0.991 0.754
Au 0.457 0.521 0.265
Au 0.200 0.156 0.745
Au 0.186 0.646 0.749
Au 0.133 0.161 0.246
Au 0.861 0.318 0.757
Au 0.819 0.849 0.250
Au 0.484 0.015 0.243
Au 0.507 0.465 0.741
O 0.646 0.782 0.446
O 0.460 0.838 0.941
O 0.035 0.885 0.547
O 0.151 0.815 0.042
O 0.662 0.881 0.658
O 0.276 0.570 0.161
O 0.997 0.768 0.331
O 0.390 0.102 0.842
O 0.338 0.921 0.453
O 0.770 0.702 0.945
O 0.320 0.721 0.526
O 0.842 0.954 0.009
O 0.287 0.428 0.439
O 0.161 0.509 0.946
O 0.725 0.578 0.576
O 0.862 0.519 0.057
O 0.326 0.538 0.656
O 0.944 0.215 0.153
O 0.639 0.462 0.359
O 0.032 0.754 0.829
O 0.002 0.589 0.454
O 0.477 0.374 0.978
O 0.983 0.396 0.532
O 0.536 0.630 0.037
O 0.941 0.107 0.439
O 0.821 0.202 0.948
O 0.338 0.203 0.552
O 0.495 0.142 0.060
O 0.000 0.214 0.659
O 0.634 0.912 0.156
O 0.336 0.112 0.336
O 0.703 0.418 0.840
O 0.661 0.274 0.477
O 0.118 0.036 0.950
O 0.647 0.067 0.539
O 0.203 0.290 0.037
K has 5 O at 2.52–2.83 Å; V has 5 O at 1.58–2.00 Å, not counting any longer bonds; Ag has 3 O at 2.17–2.35 Å; Au has 2 O at 1.98–2.02 Å.

The relaxation of S10 on the coarser k-mesh, printed by the script:
step   energy/eV  volume/Å³  force/(eV/Å)  pressure/GPa  cycles
   1   -995.1114    903.717        0.4491        -0.764      17
   2  -995.15858    885.748        0.4826         -0.11      14
   3  -995.22631    884.864        0.2583         0.015      15
   4  -995.23723    886.172        0.0757        -0.016      15
   5  -995.24112    886.808        0.0938        -0.067      13
   6    -995.245    886.083        0.0705        -0.036      14
   7   -995.2462    884.821         0.041          0.02      15
   8  -995.24804    884.844        0.0239         0.029      14

VASP's OSZICAR for S10, on the final 4×3×2 k-mesh:
       N       E                     dE             d eps       ncg     rms          rms(c)
DAV:   1    -0.998186232368E+03   -0.99819E+03   -0.19848E+01 18900   0.355E+01    0.125E+01
DAV:   2    -0.999402629517E+03   -0.12164E+01   -0.14159E+01 18270   0.519E+01    0.225E+01
DAV:   3    -0.995201445698E+03    0.42012E+01   -0.41531E+00 17820   0.327E+01    0.860E+00
DAV:   4    -0.995305712433E+03   -0.10427E+00   -0.91566E-01 19320   0.554E+00    0.936E+00
DAV:   5    -0.995477957974E+03   -0.17225E+00   -0.80661E-01 19515   0.728E+00    0.672E+00
DAV:   6    -0.995457138655E+03    0.20819E-01   -0.39433E-01 17700   0.489E+00    0.432E+00
DAV:   7    -0.995405625877E+03    0.51513E-01   -0.56977E-02 19935   0.211E+00    0.371E+00
DAV:   8    -0.995305949461E+03    0.99676E-01   -0.80938E-02 18690   0.232E+00    0.225E+00
DAV:   9    -0.995275384562E+03    0.30565E-01   -0.46868E-02 19320   0.129E+00    0.135E+00
DAV:  10    -0.995267048568E+03    0.83360E-02   -0.12255E-02 19500   0.758E-01    0.983E-01
DAV:  11    -0.995262837290E+03    0.42113E-02   -0.73614E-03 19515   0.508E-01    0.662E-01
DAV:  12    -0.995259917424E+03    0.29199E-02   -0.66718E-03 19065   0.501E-01    0.300E-01
DAV:  13    -0.995259718515E+03    0.19891E-03   -0.24411E-03 19530   0.248E-01    0.184E-01
DAV:  14    -0.995259614288E+03    0.10423E-03   -0.60843E-04 17190   0.132E-01    0.975E-02
DAV:  15    -0.995259598789E+03    0.15500E-04   -0.24077E-04 16260   0.868E-02    0.468E-02
DAV:  16    -0.995259596667E+03    0.21218E-05   -0.31980E-05  8625   0.554E-02
   1 F= -.99525960E+03 E0= -.99525960E+03  d E =-.303338E-22
